# A search for the voltage window for S492: V2CrGeF20

Its self-consistent runs, the preliminary ones and those for corrections included. Energies and band edges depend on the cutoff and k-points, and different programs and functionals share no zero
| Program | Functional | Cutoff (eV) | Cell | Å³/atom | k-points | Energy (eV) | Pressure (GPa) | Largest force (eV/Å) |
| --- | --- | --- | --- | --- | --- | --- | --- | --- |
| VASP | r2scan+rvv10 (spin) | 500 | Cr1F6 | 12.479 | 14 | −48.51208 |  | 0.2954 |
| VASP | r2scan+rvv10 | 600 | Cr1F6 | 11.982 | 10 | −48.53382 | 0.057 | 0.0140 |
| VASP | r2scan+rvv10 | 600 | Cr1F6 | 11.982 | 43 | −48.53563 | 0.140 | 0.0165 |
| VASP | r2scan+rvv10 (spin) | 500 | Ge2F8 | 12.204 | 14 | −74.95175 |  | 0.1596 |
| VASP | r2scan+rvv10 | 600 | Ge2F8 | 11.537 | 12 | −74.97482 | −0.029 | 0.0023 |
| VASP | r2scan+rvv10 | 600 | Ge2F8 | 11.537 | 42 | −74.97570 | −0.056 | 0.0019 |
| VASP | r2scan+rvv10 (spin) | 500 | V8F40 | 13.393 | 5 | −380.37592 |  | 0.5050 |
| VASP | r2scan+rvv10 | 600 | V8F40 | 12.885 | 4 | −380.45089 | 0.054 | 0.0057 |
| VASP | r2scan+rvv10 | 600 | V8F40 | 12.885 | 15 | −380.45302 | 0.030 | 0.0037 |
| VASP | r2scan+rvv10 (spin) | 500 | Ge1F4 | 15.865 | 8 | −37.29475 |  | 0.1978 |
| VASP | r2scan+rvv10 | 600 | Ge1F4 | 14.601 | 7 | −37.30975 | −0.040 | 0.0003 |
| VASP | r2scan+rvv10 | 600 | Ge1F4 | 14.601 | 20 | −37.30937 | −0.009 | 0.0012 |
| VASP | r2scan+rvv10 (spin) | 500 | Cr4F20 | 16.376 | 6 | −180.03906 |  | 0.3942 |
| VASP | r2scan+rvv10 (spin) | 600 | Cr4F20 | 13.470 | 6 | −180.38439 | −0.138 | 0.0290 |
| VASP | r2scan+rvv10 (spin) | 600 | Cr4F20 | 13.525 | 8 | −180.39368 | −0.007 | 0.0155 |
| VASP | r2scan+rvv10 (spin) | 600 | Cr4F20 | 13.525 | 30 | −180.38750 | 0.019 | 0.0121 |
| VASP | r2scan+rvv10 | 500 | Cr4F20 | 13.525 | 13 | −177.98580 |  | 0.4466 |
| VASP | r2scan+rvv10 (spin) | 500 | Cr4F20 | 13.525 | 13 | −180.40494 |  | 0.0390 |
| VASP | r2scan+rvv10 (spin) | 500 | Cr4F20 | 13.525 | 13 | −180.40953 |  | 0.0380 |
| VASP | r2scan+rvv10 (spin) | 500 | Cr4F20 | 13.525 | 13 | −180.39669 |  | 0.0412 |
| VASP | r2scan+rvv10 (spin) | 600 | Cr4F20 | 13.525 | 18 | −180.39191 | −0.033 | 0.0426 |
| VASP | r2scan+rvv10 (spin) | 500 | Cr4F20 | 16.376 | 15 | −180.04316 |  | 0.3944 |
| VASP | r2scan+rvv10 (spin) | 500 | Cr4F20 | 16.376 | 15 | −180.04954 |  | 0.3952 |
| VASP | r2scan+rvv10 (spin) | 500 | Cr4F20 | 16.376 | 15 | −180.04140 |  | 0.3994 |
| VASP | r2scan+rvv10 (spin) | 600 | Cr4F20 | 13.539 | 6 | −180.38398 | −0.079 | 0.0175 |
| VASP | r2scan+rvv10 (spin) | 600 | Cr4F20 | 13.576 | 8 | −180.38708 | −0.034 | 0.0060 |
| VASP | r2scan+rvv10 (spin) | 500 | Cr4F16 | 11.789 | 8 | −165.49790 |  | 0.3775 |
| VASP | r2scan+rvv10 (spin) | 600 | Cr4F16 | 11.445 | 8 | −165.59342 | −0.071 | 0.0225 |
| VASP | r2scan+rvv10 (spin) | 600 | Cr4F16 | 11.445 | 35 | −165.59515 | −0.015 | 0.0277 |
| VASP | r2scan+rvv10 | 500 | Cr4F16 | 11.445 | 12 | −159.41120 |  | 0.5781 |
| VASP | r2scan+rvv10 (spin) | 500 | Cr4F16 | 11.445 | 12 | −165.53673 |  | 0.0747 |
| VASP | r2scan+rvv10 (spin) | 500 | Cr4F16 | 11.445 | 12 | −165.50064 |  | 0.0615 |
| VASP | r2scan+rvv10 (spin) | 500 | Cr4F16 | 11.445 | 12 | −165.52713 |  | 0.0540 |
| VASP | r2scan+rvv10 (spin) | 500 | Cr4F16 | 11.445 | 12 | −165.51660 |  | 0.0935 |
| VASP | r2scan+rvv10 (spin) | 600 | Cr4F16 | 11.445 | 24 | −165.59517 | −0.008 | 0.0274 |
| VASP | r2scan+rvv10 (spin) | 500 | Li4Ge2F12 | 10.083 | 9 | −130.85575 |  | 0.1045 |
| VASP | r2scan+rvv10 | 600 | Li4Ge2F12 | 9.956 | 6 | −130.85676 | −0.019 | 0.0330 |
| VASP | r2scan+rvv10 | 600 | Li4Ge2F12 | 9.956 | 24 | −130.85762 | −0.222 | 0.0330 |
| VASP | r2scan+rvv10 (spin) | 500 | Cr4F20 | 15.768 | 9 | −179.92646 |  | 0.3642 |
| VASP | r2scan+rvv10 (spin) | 600 | Cr4F20 | 13.444 | 9 | −180.25328 | −0.036 | 0.0380 |
| VASP | r2scan+rvv10 (spin) | 600 | Cr4F20 | 13.324 | 9 | −180.24861 | 0.068 | 0.0138 |
| VASP | r2scan+rvv10 (spin) | 600 | Cr4F20 | 13.324 | 23 | −180.24945 | 0.092 | 0.0129 |
| VASP | r2scan+rvv10 | 500 | Cr4F20 | 13.324 | 10 | −177.82679 |  | 0.4927 |
| VASP | r2scan+rvv10 (spin) | 500 | Cr4F20 | 13.324 | 10 | −180.25216 |  | 0.0418 |
| VASP | r2scan+rvv10 (spin) | 500 | Cr4F20 | 13.324 | 10 | −180.25640 |  | 0.0436 |
| VASP | r2scan+rvv10 (spin) | 500 | Cr4F20 | 13.324 | 10 | −180.25139 |  | 0.0395 |
| VASP | r2scan+rvv10 (spin) | 600 | Cr4F20 | 13.324 | 20 | −180.25329 | 0.065 | 0.0564 |
| VASP | r2scan+rvv10 (spin) | 500 | Cr4F20 | 15.768 | 16 | −179.91715 |  | 0.3643 |
| VASP | r2scan+rvv10 (spin) | 500 | Cr4F20 | 15.768 | 16 | −179.92578 |  | 0.3669 |
| VASP | r2scan+rvv10 (spin) | 500 | Cr4F20 | 15.768 | 16 | −179.91626 |  | 0.3671 |
| VASP | r2scan+rvv10 (spin) | 600 | Cr4F20 | 13.398 | 9 | −180.25794 | 0.025 | 0.0225 |
| VASP | r2scan+rvv10 (spin) | 600 | Cr4F20 | 13.368 | 9 | −180.25448 | −0.023 | 0.0078 |
| VASP | r2scan+rvv10 (spin) | 500 | Li2Ge2F10 | 11.974 | 13 | −102.86812 |  | 0.0951 |
| VASP | r2scan+rvv10 | 600 | Li2Ge2F10 | 11.473 | 8 | −102.86124 | −0.043 | 0.0124 |
| VASP | r2scan+rvv10 | 600 | Li2Ge2F10 | 11.473 | 42 | −102.86452 | −0.159 | 0.0123 |
